# Powder patterns and thermal motion: NaZn6Cu6Ag5I24, polymorph S1238

DFT here is VASP in r²SCAN+rVV10.

The nominal charges in NaZn6Cu6Ag5I24 are Na +1, Zn +2, Cu +1, Ag +1 and I -1.

Conventional cell of polymorph S1238 at 300 K, from DFT's static cell and the learned potential's expansion by zero-point and thermal motion together
| Space group | a (Å) | b | c | α (°) | β | γ |
| --- | --- | --- | --- | --- | --- | --- |
| P1 | 11.570 | 11.606 | 11.621 | 111.0 | 96.1 | 97.7 |

Its highest X-ray peaks from 2θ = 3.1° to 70°, simulated for a wavelength of 1.5406 Å and lines 0.12° wide, each given by the reflection that adds the most at its top, and how far the learned potential's own cell would shift that
| h k l | d (Å) | 2θ (°) | Peak's height (highest = 100) | Shift in 2θ (°) |
| --- | --- | --- | --- | --- |
| 1 0 1 | 7.194 | 12.29 | 21 | 0.10 |
| −3 1 1 | 3.601 | 24.70 | 100 | −0.02 |
| 0 3 0 | 3.549 | 25.07 | 77 | 0.00 |
| −3 4 1 | 2.227 | 40.48 | 26 | 0.13 |
| 1 −2 5 | 2.220 | 40.60 | 23 | 0.45 |
| 2 3 2 | 2.157 | 41.86 | 46 | 0.06 |

Mean square displacements in S1238 at 300 K, in the learned potential (Å²)
| Na | Cu | Zn | Ag | I |
| --- | --- | --- | --- | --- |
| 0.0437 | 0.0377 | 0.0298 | 0.0494 | 0.0300 |

Limits and warnings
Texture, absorption, anomalous scattering and diffuse scattering are left out.
In S1238 60% of the rms force at 600 K isn't harmonic, so its values at that temperature and above are rough.
For Na in S1238 41% of the rms force isn't harmonic at 100 K, so that element's motion is rough from there.
No separate long-range electric term is added to the phonons, so the splitting of longitudinal from transverse optical modes is missing at Γ and rough near it.
